# Inelastic neutron scattering: NaZn2AsSe, polymorph F2-1

The nominal charges in NaZn2AsSe are Na +1, Zn +2, As -3 and Se -2.

Inelastic neutron scattering of polymorph F2-1: peaks of a powder's coherent one-phonon spectrum at 20 K, from the learned potential's phonons, averaged over Q from 2 to 10 1/Å
A peak is a bin, 0.47 meV wide, that stands over three combined standard errors above the dip between it and any higher one. The search starts after the first bin that lies wholly above 0.1 THz, and at most the ten highest are listed.
| Energy (meV) | THz | S (fm² per meV and atom) | Standard error of S over ten batches of directions |
| --- | --- | --- | --- |
| 5.8 | 1.41 | 0.3056 | ±0.0027 |
| 6.8 | 1.64 | 0.3188 | ±0.0080 |
| 11.9 | 2.88 | 0.1842 | ±0.0057 |
| 14.7 | 3.55 | 0.1399 | ±0.0050 |
| 17.0 | 4.12 | 0.1657 | ±0.0037 |
| 18.4 | 4.46 | 0.1896 | ±0.0044 |
| 21.7 | 5.24 | 0.1055 | ±0.0031 |
| 22.6 | 5.47 | 0.0874 | ±0.0009 |
| 26.4 | 6.37 | 0.0537 | ±0.0017 |
| 33.4 | 8.06 | 0.0560 | ±0.0015 |

Limits and warnings
The bars cover the sampling alone. Incoherent scattering, absorption, scattering by several phonons and the modes' widths are left out, as is which Q and E an instrument can reach.
In F2-1 46% of the rms force at 600 K isn't harmonic, so its values at that temperature and above are rough.
No separate long-range electric term is added to the phonons, so the splitting of longitudinal from transverse optical modes is missing at Γ and rough near it.

Wall time and hardware
The phonons, the pair distributions and the neutron spectra together, in the learned potential, for F2-1 (30 atoms in the cell): 17 s on one H100 and 20 CPU cores, both shared with up to five other calculations.
